# Local structure and the atoms' vibrations: Fr3Pd5, polymorph S10

Fr3Pd5 is treated as an alloy, with no charges.

Local structure and the atoms' vibrations of polymorph S10: near contacts, from PET-MAD's harmonic phonons
| Pair | Contacts in the primitive cell | Mean length (Å) | Static variance (Å²) | Thermal σ² at 20 K (Å²) | At 300 K | Range of lengths (Å) | Range of σ² at 300 K |
| --- | --- | --- | --- | --- | --- | --- | --- |
| Pd–Pd | 30 | 2.675 | 0.0007 | 0.0019 | 0.0060 | 2.640 to 2.748 | 0.0052 to 0.0092 |
| Fr–Pd | 32 | 3.555 | 0.0419 | 0.0041 | 0.0344 | 3.252 to 3.929 | 0.0137 to 0.0603 |

The atoms' vibrations in S10, where β is the reduced partition function ratio for a nominal isotope one unit heavier than the element's mean mass
| Element | Kinetic energy at 300 K (meV) | Mean force constant (N/m) | 1000 ln β per mass unit at 300 K | At 600 K |
| --- | --- | --- | --- | --- |
| Pd | 40.19 | 121 | 0.51 | 0.13 |
| Fr | 38.95 | 30 | 0.03 | 0.01 |

Limits and warnings
The motion is harmonic, so the peaks are symmetric. These values have no error bar of their own. In a shaken cell the potential's harmonic forces are 1.04 times r²SCAN+rVV10's, and σ² goes as the inverse square root of that ratio when cold and as its inverse when hot.
With the force constants interpolated between the supercell's own wave vectors, S10 has imaginary modes down to 0.26i THz, which are left out of any sum that meets them. At q = (−1/2, −1/2, 1/2) in the conventional cell's reciprocal axes, interpolation gives 0.26i THz, and a supercell that holds that wave vector gives 0.26i THz. So the potential has a weak instability there, and values that hang on the lowest modes are unsure.
In S10 40% of the rms force at 600 K isn't harmonic, so its values at that temperature and above are rough.
For Fr in S10 43% of the rms force isn't harmonic at 300 K, so that element's motion is rough from there.
The list of Fr–Pd contacts stops at a gap after 3.929 Å. The next, at 4.162 Å, is still a close one, so the count doesn't give the coordination number.
No neutron scattering length is tabulated for Fr in pymatgen, so no G(r) is given for neutrons.

Potential
The potential here is PET-MAD (pet-mad-s v1.6.0), an open one that learned r²SCAN and covers these elements. It has no spin–orbit coupling, and no bar covers that. Fr is given a mass of 223.02, and the heat and damage of radioactive decay are left out.

Wall time and hardware
The phonons and the pair distributions, in PET-MAD, for S10 (16 atoms in the cell): 152 s on 60 CPU cores, of which the potential used 32.
